# Excerpts of the magnetic runs: VCo5F20 (part 2 of 5)

These runs are our DFT code's, and start from VASP's structure. Unless another functional is named they are based on r²SCAN, with a Hubbard U where the polymorph has one.

The nominal charges in VCo5F20 are V +5, Co +3 and F -1.

Unlike fillings after relaxation of the cell and atoms in r²SCAN+U+D4, polymorph S80. The spin orders are calculated on filling 1
state      atoms  volume (Å³ an atom)  space group  E (eV)        gap (eV)  moments (μB)
filling 1  52     12.932               P1           -89529.82341  2.083     F |m| 0.00 to 0.23 Co |m| 2.98 to 3.21
filling 2  52     12.365               P1           -89523.73275  0.011     Co |m| 1.83 to 1.92

The same in HSE06+D4, polymorph S80
state      E (eV)        gap (eV)  moments (μB)
filling 1  -89398.96019  2.887     F |m| 0.00 to 0.25 Co |m| 2.98 to 3.21
filling 2  -89392.11679  1.183     Co |m| 1.69 to 1.76

The primitive cell to which the supercells and wavevectors below refer, and its spins, polymorph S80
a =   5.2676  -0.0095  -0.0336  (Å; length 5.268)
b =   0.0027   9.8113   0.0699  (Å; length 9.812)
c =   0.7083   4.7411  13.0403  (Å; length 13.894)
element  fractional position   moment (μB)
Co       0.6140 0.8095 0.8788  +2.98
Co       0.3302 0.6951 0.3540  +3.21
Co       0.8631 0.8068 0.6384  +3.21
Co       0.8267 0.9381 0.3625  +3.20
Co       0.3605 0.5594 0.6325  +3.21
Co       0.3293 0.1869 0.3641  +3.21
Co       0.8603 0.3060 0.6359  +3.21
Co       0.0829 0.1827 0.1297  +2.98
Co       0.8343 0.4400 0.3575  +3.20
Co       0.3625 0.0550 0.6411  +3.21

Collinear spin orders in r²SCAN+U, polymorph S80: the lowest 14 of 32, each against parallel spins in its own supercell (rows of the matrix on the primitive cell)
supercell    spins                 above parallel (meV a primitive cell)  gap (eV)
100/010/001  uuudduuudd            -749.049                               2.29
100/010/001  uuudduuddd            -739.615                               2.27
100/010/001  udduuddduu            -730.397                               2.29
100/010/001  uduuddudud            -611.922                               2.26
100/010/001  uduudduuud            -603.703                               2.28
100/010/001  uudduududu            -592.882                               2.27
100/010/001  udduududuu            -565.805                               2.28
100/010/001  udduuuuddd            -543.725                               2.33
100/010/001  ududduudud            -538.150                               2.25
100/010/001  uuduuddddu            -525.959                               2.26
100/010/001  ududuuduud            -486.102                               2.24
100/010/001  ududuuddud            -479.805                               2.27
101/011/002  udududuuuudududddddd  -479.558                               2.28
100/010/001  uudduddddu            -458.612                               2.22

The order that is called the lowest from here on, polymorph S80
uuudduuudd in 100/010/001

Heisenberg fit, E = −Σ J s·s′ over pairs of unit spins within 7.0 Å, polymorph S80: 32 orders, rms energy 454.904 meV, rms miss of an order that is left out 16.547 meV
pair   distance (Å)  pairs a cell  J (meV)         error (meV)
Co–Co  3.50–3.60     10            -15.193         0.464
Co–Co  3.60–3.65     14            -17.724         0.332
Co–Co  4.83–4.93     11            -0.580          0.366
Co–Co  4.93–5.00     8             0.145           0.525
Co–Co  5.03–5.08     3             -0.611          0.855
Co–Co  5.20–5.30     16            -0.367          0.272
Co–Co  5.31–5.36     4             -0.147          0.765
Co–Co  5.99–6.09     7             0.031           0.462
Co–Co  6.10–6.19     7             -0.303          0.490
Co–Co  6.22–6.22     1             not determined
Co–Co  6.38–6.48     6             0.555           0.416
Co–Co  6.53–6.53     1             not determined
Co–Co  6.65–6.70     6             not determined
Co–Co  6.78–6.88     2             not determined
Co–Co  6.92–7.00     4             not determined

Our DFT code, HSE06, polymorph S80, the lowest order, run in supercell 100/010/001
Crystal: 52 atoms, lattice volume = 672.439 Å³
Magnetization: 8.0000 μB (242.0000 up, 234.0000 down)
Absolute magnetization: 37.7974 μB (∫|ρ↑−ρ↓|, with the PAW one-centre terms)
E sigma→0 (E₀):  -89395.175804 eV

Our DFT code, HSE06, polymorph S80, a rival (uuudduuddd in 100/010/001), run in supercell 100/010/001
Crystal: 52 atoms, lattice volume = 672.439 Å³
Magnetization: 0.0000 μB (238.0000 up, 238.0000 down)
Absolute magnetization: 37.8151 μB (∫|ρ↑−ρ↓|, with the PAW one-centre terms)
E sigma→0 (E₀):  -89395.167237 eV

That rival above the lowest order, polymorph S80. It is the closest among the orders that fit one supercell with the lowest, kept their moments before the hybrid and differ from it in the fitted pairs' alignments. The hybrid's difference is rounded to a hundredth of a meV
functional  meV a primitive cell
r²SCAN+U    9.434
HSE06       8.570

Classical Monte Carlo on the fitted couplings, without anisotropy, polymorph S80. Those that aren't determined keep the damped fit's own values. The order parameter m is the root of the spins' share in their strongest wavevector, and the other columns are the largest cell's. χ is from the net moment's mean square with nothing subtracted, so in a cell with a net moment it grows with the cell
T (K)  m, 480 spins  m, 1280 spins  m, 2880 spins  C (k_B a spin)  χ (μB/T a spin)  net moment / saturation  wavevector
33.6   0.806         0.712          0.785          0.94            0.341            0.042                    0 0 0
44.6   0.700         0.615          0.679          0.89            0.135            0.030                    0 0 0
55.2   0.736         0.623          0.627          0.80            0.0703           0.024                    0 0 0
73.2   0.666         0.553          0.570          0.85            0.0279           0.017                    0 0 0
90.6   0.687         0.555          0.525          1.07            0.0154           0.014                    0 0 0
120    0.644         0.476          0.480          0.98            0.00744          0.011                    0 0 0.25
150    0.533         0.444          0.462          1.10            0.00501          0.010                    0 0 0.25
197    0.360         0.277          0.208          1.35            0.00419          0.010                    0 0 0.25
262    0.263         0.175          0.126          0.66            0.00351          0.011                    0 0 0.25
324    0.248         0.161          0.112          0.35            0.00315          0.012                    0 0 0.25
430    0.244         0.154          0.106          0.18            0.00295          0.013                    0.083 0.167 0.5

Peaks in that Monte Carlo, polymorph S80
spins  peak of m's variance (K)  maximum of smoothed C (K)  its height (k_B a spin)
480    39.6                      184                        1.47
1280   55.42                     184                        1.36
2880   110.67                    184                        1.57
peak of m's variance for 8 sets of couplings drawn from the fit's errors, each cooled through half as many temperatures, 480 spins (K): 41.38, 25.54, 65.76, 43.62, 86.62, 93.96, 40.16, 40.38
their standard deviation (K): 24.64
m at the lowest temperature (2 K), from the smallest cell to the largest: 0.866, 0.865, 0.818
the largest cell's strongest wavevector at the 43 temperatures below the peak: 0 0 0 at 38; 0 0 0.25 at 5
its highest m there: 0.873

The lowest order after its own relaxation in r²SCAN+U+D4, polymorph S80
state         atoms  volume (Å³ an atom)  space group  E (eV)        gap (eV)  moments (μB)
lowest order  52     13.043               P1           -89530.61026  2.268     F |m| 0.00 to 0.23 Co |m| 2.97 to 3.18



Our DFT code, the lowest of the runs with spin–orbit coupling, polymorph S80. Fully relativistic potentials give this energy a zero of its own.
  R²SCAN+U gives a shell that isn't half full too little orbital moment, in an f shell by several times, so its orbital and total
  moments here are unreliable
Magnetization: |M| = 7.9928 μB,  M = (-0.0031, +7.9928, +0.0025) μB
E sigma→0 (E₀):  -89510.996534 eV
--- Hubbard shell moments (per corrected site; Tr N in electrons; μ in μ_B) ---
  shell 0 (Co): Tr N=6.7194  μ_S=(+0.0003, +3.2075, -0.0001)  μ_L=(+0.0143, +0.0797, -0.0001)  μ=(+0.0146, +3.2871, -0.0002)
  shell 1 (Co): Tr N=6.6059  μ_S=(-0.0003, +3.3253, +0.0001)  μ_L=(-0.0036, +0.0644, -0.0017)  μ=(-0.0039, +3.3897, -0.0016)
  shell 2 (Co): Tr N=6.6066  μ_S=(-0.0003, +3.3262, +0.0001)  μ_L=(-0.0022, +0.0704, -0.0005)  μ=(-0.0024, +3.3966, -0.0004)
  shell 3 (Co): Tr N=6.6121  μ_S=(+0.0000, -3.3188, +0.0003)  μ_L=(+0.0032, -0.0596, -0.0018)  μ=(+0.0032, -3.3784, -0.0016)
  shell 4 (Co): Tr N=6.6079  μ_S=(-0.0003, -3.3233, -0.0001)  μ_L=(-0.0026, -0.0647, -0.0052)  μ=(-0.0029, -3.3880, -0.0052)
  (the other shells' lines are left out)

Our DFT code, high-frequency dielectric tensor by linear response in HSE06, polymorph S80, and the hybrid's share of exact exchange
  2.606   -0.017    0.045
 -0.017    2.718   -0.025
  0.045   -0.025    2.644
3 / trace = 3 / 7.968 = 0.376

On the structure relaxed in r2SCAN+EpsX+D4, polymorph S80 (52 atoms, P1, 13.009 Å³ an atom). The gaps are between the points of a coarse k-mesh, and so are upper limits
method and order                E (eV)        gap (eV)  net moment (μB)  moments (μB)
r2SCAN+EpsX+D4, lowest order    -89492.3789   6.502     8.0              F |m| 0.00 to 0.21 Co |m| 3.09 to 3.31
r2SCAN+EpsX+D4, parallel spins  -89491.75312  6.399     40.0             F |m| 0.00 to 0.21 Co |m| 3.10 to 3.34
HSE06+D4, lowest order          -89399.81322  3.579     8.0              F |m| 0.00 to 0.24 Co |m| 2.94 to 3.16

The lowest order's own cell after that relaxation, and its moments over 0.3 μB, polymorph S80
a =   5.2294  -0.0157  -0.0804  (Å; length 5.230)
b =  -0.0090   9.8931   0.1166  (Å; length 9.894)
c =   0.5829   4.8411  13.1235  (Å; length 14.000)
element  fractional position   moment (μB)
Co       0.6136 0.8102 0.8737  +3.09
Co       0.3305 0.6965 0.3550  +3.31
Co       0.8571 0.8037 0.6376  +3.31
Co       0.8294 0.9411 0.3631  -3.31
Co       0.3570 0.5563 0.6328  -3.31
Co       0.3330 0.1906 0.3643  +3.31
Co       0.8600 0.3049 0.6351  +3.31
Co       0.0860 0.1836 0.1326  +3.09
Co       0.8354 0.4433 0.3575  -3.30
Co       0.3608 0.0534 0.6395  -3.31

Starting structure, polymorph S2, as r²SCAN+rVV10 relaxed it
atoms  volume (Å³ an atom)
52     12.961

Our DFT code, linear response in r²SCAN+U, polymorph S2, in a first state, with U in = Co 4.0 eV, cell repeated 1×1×1
Crystal: 52 atoms, lattice volume = 673.973 Å³
Co (atom 42 and its equivalents): n₀ = 6.6427, χ₀ = -0.1660 eV⁻¹, χ = -0.0934 eV⁻¹, U = 4.687 eV
Co (atom 43 and its equivalents): n₀ = 6.6197, χ₀ = -0.1650 eV⁻¹, χ = -0.0932 eV⁻¹, U = 4.667 eV
Co (atom 44 and its equivalents): n₀ = 6.6944, χ₀ = -0.1908 eV⁻¹, χ = -0.0946 eV⁻¹, U = 5.323 eV
Co (atom 45 and its equivalents): n₀ = 6.6170, χ₀ = -0.1687 eV⁻¹, χ = -0.0946 eV⁻¹, U = 4.645 eV
Co (atom 46 and its equivalents): n₀ = 6.6175, χ₀ = -0.1668 eV⁻¹, χ = -0.0940 eV⁻¹, U = 4.639 eV
Co (atom 47 and its equivalents): n₀ = 6.6175, χ₀ = -0.1674 eV⁻¹, χ = -0.0942 eV⁻¹, U = 4.642 eV
Co (atom 48 and its equivalents): n₀ = 6.6213, χ₀ = -0.1636 eV⁻¹, χ = -0.0927 eV⁻¹, U = 4.675 eV
Co (atom 49 and its equivalents): n₀ = 6.6947, χ₀ = -0.1884 eV⁻¹, χ = -0.0946 eV⁻¹, U = 5.258 eV
(the other sites' lines are left out, though they count in each element's mean)

Our DFT code, linear response in r²SCAN+U, polymorph S2, in the lowest state of the search below, with U in = Co 4.79 eV, cell repeated 1×1×1
Crystal: 52 atoms, lattice volume = 673.973 Å³
Co (atom 42 and its equivalents): n₀ = 6.6204, χ₀ = -0.1567 eV⁻¹, χ = -0.0908 eV⁻¹, U = 4.631 eV
Co (atom 43 and its equivalents): n₀ = 6.5966, χ₀ = -0.1554 eV⁻¹, χ = -0.0906 eV⁻¹, U = 4.605 eV
Co (atom 44 and its equivalents): n₀ = 6.6719, χ₀ = -0.1787 eV⁻¹, χ = -0.0923 eV⁻¹, U = 5.240 eV
Co (atom 45 and its equivalents): n₀ = 6.5931, χ₀ = -0.1588 eV⁻¹, χ = -0.0920 eV⁻¹, U = 4.574 eV
Co (atom 46 and its equivalents): n₀ = 6.5939, χ₀ = -0.1573 eV⁻¹, χ = -0.0915 eV⁻¹, U = 4.572 eV
Co (atom 47 and its equivalents): n₀ = 6.5936, χ₀ = -0.1575 eV⁻¹, χ = -0.0915 eV⁻¹, U = 4.573 eV
Co (atom 48 and its equivalents): n₀ = 6.5984, χ₀ = -0.1541 eV⁻¹, χ = -0.0901 eV⁻¹, U = 4.614 eV
Co (atom 49 and its equivalents): n₀ = 6.6720, χ₀ = -0.1795 eV⁻¹, χ = -0.0925 eV⁻¹, U = 5.239 eV
(the other sites' lines are left out, though they count in each element's mean)

U by element, polymorph S2. The U used comes from the state before the last search, as the mean over that element's sites, and the last column is how far it moves when recalculated in that search's lowest state
element  U used (eV)  from             change (eV)
Co       4.79         linear response  -0.06

Occupation-matrix control in r²SCAN+U, polymorph S2, Co with 6 electrons: 9 of 9 starts converged (the shell has 5 high-spin fillings), and the lowest 9 are listed
start                         above lowest (eV an ion)  gap (eV)  moments (μB)
↑ z2 xz yz x2-y2 xy, ↓ xy     0.0000                    2.54      F |m| 0.00 to 0.31 Co |m| 3.02 to 3.23
↑ z2 xz yz x2-y2 xy, ↓ yz     0.0000                    2.54      F |m| 0.00 to 0.31 Co |m| 3.02 to 3.23
↑ z2 xz yz x2-y2 xy, ↓ xz     0.0000                    2.54      F |m| 0.00 to 0.31 Co |m| 3.02 to 3.23
↑ z2 xz yz x2-y2 xy, ↓ x2-y2  0.0000                    2.54      F |m| 0.00 to 0.31 Co |m| 3.02 to 3.23
↑ z2 xz yz x2-y2 xy, ↓ z2     0.0000                    2.54      F |m| 0.00 to 0.31 Co |m| 3.02 to 3.23
↑ yz x2-y2 xy, ↓ yz x2-y2 xy  0.6487                    2.47      Co |m| 0.00 to 0.05
↑ xz yz x2-y2 xy, ↓ yz xy     0.6845                    0.50      F |m| 0.00 to 0.17 Co |m| 1.87 to 1.97
↑ xz yz x2-y2 xy, ↓ xz xy     0.6893                    0.50      F |m| 0.00 to 0.17 Co |m| 1.87 to 1.97
↑ xz yz xy, ↓ xz yz xy        1.0628                    1.66      Co |m| 0.00 to 0.00

The routes to the ground state at that U, polymorph S2. Each is named for its start, which the run is free to leave. The fillings tried have the nominal charge's count of electrons, or one within an electron of it. Where none of them beat the state that the search began with, an element's lowest filling is that state's
route                          E (eV)         gap (eV)  moments (μB)
lowest of all                  -89528.75106   3.012     F |m| 0.00 to 0.30 Co |m| 3.01 to 3.20
each element's lowest filling  -89528.12188   2.542     F |m| 0.00 to 0.31 Co |m| 3.02 to 3.23
Our code's search              -89528.75106   3.012     F |m| 0.00 to 0.30 Co |m| 3.01 to 3.20
U-ramping                      not converged            none

Unlike fillings after relaxation of the cell and atoms in r²SCAN+U+D4, polymorph S2. The spin orders are calculated on filling 1
state      atoms  volume (Å³ an atom)  space group  E (eV)        gap (eV)  moments (μB)
filling 1  52     13.318               P1           -89530.52862  2.476     F |m| 0.00 to 0.31 Co |m| 3.03 to 3.22
filling 2  52     12.246               P1           -89525.42129  2.309     Co |m| 0.01 to 0.04

The same in HSE06+D4, polymorph S2
state      E (eV)        gap (eV)  moments (μB)
filling 1  -89397.65479  2.598     F |m| 0.00 to 0.33 Co |m| 1.77 to 3.20
filling 2  -89393.61716  3.209     Co |m| 0.00 to 0.02

The primitive cell to which the supercells and wavevectors below refer, and its spins, polymorph S2
a =   5.3327   0.0012   0.0021  (Å; length 5.333)
b =   0.0046   9.6142  -0.0479  (Å; length 9.614)
c =   1.4888   2.3787  13.4966  (Å; length 13.785)
element  fractional position   moment (μB)
Co       0.4179 0.4354 0.3534  +3.18
Co       0.0713 0.7492 0.0937  +3.21
Co       0.1603 0.1288 0.5498  +3.03
Co       0.9150 0.6777 0.3605  +3.22
Co       0.5693 0.9998 0.0920  +3.21
Co       0.4164 0.9319 0.3568  +3.21
Co       0.0672 0.2479 0.0908  +3.20
Co       0.6586 0.3867 0.5537  +3.03
Co       0.9170 0.1770 0.3506  +3.18
Co       0.5689 0.4999 0.0934  +3.20

Collinear spin orders in r²SCAN+U, polymorph S2: the lowest 14 of 32, each against parallel spins in its own supercell (rows of the matrix on the primitive cell)
supercell    spins                 above parallel (meV a primitive cell)  gap (eV)
100/010/001  uuddduuudd            -722.404                               3.11
100/010/001  uuudduuddd            -668.436                               3.06
100/010/001  uuddduuuud            -638.137                               3.08
100/010/001  uddduududu            -599.623                               3.06
100/010/001  ududuudddu            -544.156                               3.00
100/010/001  uduuududdd            -518.478                               2.96
100/010/001  ududduuddd            -513.186                               2.84
100/010/001  ududdudddu            -454.529                               2.85
200/010/001  uddududdddduuuudduuu  -453.890                               2.80
200/010/001  udddduuduuduuuuddudd  -445.504                               2.89
100/010/001  uuududduud            -433.680                               2.81
200/010/001  uuduuudududduddddduu  -432.747                               2.92
100/010/001  udduuduudd            -429.252                               2.90
100/010/001  uuddudddud            -404.172                               2.75

The order that is called the lowest from here on, polymorph S2
uuddduuudd in 100/010/001

Heisenberg fit, E = −Σ J s·s′ over pairs of unit spins within 8.25 Å, polymorph S2: 32 orders, rms energy 419.435 meV, rms miss of an order that is left out 24.409 meV
pair   distance (Å)  pairs a cell  J (meV)         error (meV)
Co–Co  3.13–3.14     2             -6.630          2.414
Co–Co  3.53–3.68     24            -14.589         0.387
Co–Co  3.80–3.86     2             -3.065          2.385
Co–Co  4.61–4.80     7             -1.117          1.264
Co–Co  4.81–4.93     11            0.466           0.886
Co–Co  5.20–5.37     18            -0.512          0.484
Co–Co  5.51–5.70     7             not determined
Co–Co  5.74–5.86     2             not determined
Co–Co  5.96–6.09     11            not determined
Co–Co  6.31–6.33     2             not determined
Co–Co  6.58–6.77     8             not determined
Co–Co  6.80–6.86     4             not determined
Co–Co  7.15–7.31     18            not determined
Co–Co  7.38–7.49     6             not determined
Co–Co  7.60–7.80     39            not determined
Co–Co  7.82–7.97     7             not determined
Co–Co  8.21–8.22     2             not determined

Our DFT code, HSE06, polymorph S2, the lowest order, run in supercell 100/010/001
Crystal: 52 atoms, lattice volume = 692.541 Å³
Magnetization: 0.0000 μB (238.0000 up, 238.0000 down)
Absolute magnetization: 37.7254 μB (∫|ρ↑−ρ↓|, with the PAW one-centre terms)
E sigma→0 (E₀):  -89395.921191 eV

Our DFT code, HSE06, polymorph S2, a rival (uuudduuddd in 100/010/001), run in supercell 100/010/001
Crystal: 52 atoms, lattice volume = 692.541 Å³
Magnetization: 0.0000 μB (238.0000 up, 238.0000 down)
Absolute magnetization: 37.7315 μB (∫|ρ↑−ρ↓|, with the PAW one-centre terms)
E sigma→0 (E₀):  -89395.863430 eV

That rival above the lowest order, polymorph S2. It is the closest among the orders that fit one supercell with the lowest, kept their moments before the hybrid and differ from it in the fitted pairs' alignments. The hybrid's difference is rounded to a hundredth of a meV
functional  meV a primitive cell
r²SCAN+U    53.967
HSE06       57.760

Classical Monte Carlo on the fitted couplings, without anisotropy, polymorph S2. Those that aren't determined keep the damped fit's own values. The order parameter m is the root of the spins' share in their strongest wavevector, and the other columns are the largest cell's. χ is from the net moment's mean square with nothing subtracted, so in a cell with a net moment it grows with the cell
T (K)  m, 480 spins  m, 1280 spins  m, 2880 spins  C (k_B a spin)  χ (μB/T a spin)  net moment / saturation  wavevector
7.26   0.816         0.724          0.862          0.95            0.00301          0.002                    0 0 0.5
9.63   0.768         0.687          0.860          1.09            0.00259          0.002                    0 0 0.5
11.9   0.821         0.666          0.852          0.73            0.00311          0.002                    0 0 0.5
15.8   0.915         0.852          0.618          1.09            0.00357          0.003                    0 0 0.5
20     0.821         0.783          0.743          1.00            0.00324          0.003                    0 0 0.25
25.9   0.824         0.734          0.789          1.07            0.00275          0.003                    0 0 0.25
34.4   0.818         0.673          0.666          1.27            0.00291          0.004                    0 0 0
45.7   0.796         0.694          0.721          1.04            0.00315          0.004                    0 0 0.25
56.5   0.790         0.664          0.716          1.02            0.00308          0.005                    0 0 0.5
75     0.721         0.601          0.629          1.31            0.00335          0.006                    0 0 0.5
92.7   0.652         0.608          0.555          1.38            0.00315          0.006                    0 0 0.5
123    0.597         0.513          0.473          1.13            0.00343          0.007                    0 0 0.25
152    0.476         0.398          0.347          1.53            0.00385          0.009                    0 0 0.25
202    0.284         0.205          0.148          0.91            0.00409          0.010                    0 0 0.25
268    0.253         0.165          0.114          0.45            0.00355          0.011                    0 0 0.25
331    0.244         0.157          0.108          0.25            0.00322          0.012                    0 0.167 0.25

Peaks in that Monte Carlo, polymorph S2
spins  peak of m's variance (K)  maximum of smoothed C (K)  its height (k_B a spin)
480    22.47                     152                        1.55
1280   21.87                     163                        1.63
2880   24.07                     152                        1.48
peak of m's variance for 8 sets of couplings drawn from the fit's errors, each cooled through half as many temperatures, 480 spins (K): 21.72, 36.84, 35.21, 75.82, 72.38, 22.82, 34.7, 22.7
their standard deviation (K): 21.78
m at the lowest temperature (2 K), from the smallest cell to the largest: 0.842, 0.718, 0.903
the largest cell's strongest wavevector at the 21 temperatures below the peak: 0 0 0.5 at 17; 0 0 0.25 at 3; 0 0 0 at 1
its highest m there: 0.903
m stays large well above the peak of its variance, so that peak may lie below the temperature at which the order is lost
changes of that wavevector where m > 0.7: 19.55–20.0 K, [0.0, 0.0, 0.5] to [0.0, 0.0, 0.25]

The lowest order after its own relaxation in r²SCAN+U+D4, polymorph S2
state         atoms  volume (Å³ an atom)  space group  E (eV)        gap (eV)  moments (μB)
lowest order  52     13.366               P1           -89531.28023  3.14      F |m| 0.00 to 0.30 Co |m| 3.01 to 3.18



Our DFT code, the lowest of the runs with spin–orbit coupling, polymorph S2. Fully relativistic potentials give this energy a zero of its own.
  R²SCAN+U gives a shell that isn't half full too little orbital moment, in an f shell by several times, so its orbital and total
  moments here are unreliable
Magnetization: |M| = 0.0017 μB,  M = (+0.0009, -0.0001, -0.0015) μB
E sigma→0 (E₀):  -89511.680579 eV
--- Hubbard shell moments (per corrected site; Tr N in electrons; μ in μ_B) ---
  shell 0 (Co): Tr N=6.6241  μ_S=(+3.3164, -0.0000, -0.0002)  μ_L=(+0.0643, +0.0005, -0.0026)  μ=(+3.3807, +0.0005, -0.0029)
  shell 1 (Co): Tr N=6.6069  μ_S=(+3.3245, -0.0002, -0.0004)  μ_L=(+0.0665, -0.0050, -0.0072)  μ=(+3.3910, -0.0051, -0.0076)
  shell 2 (Co): Tr N=6.6774  μ_S=(-3.2634, +0.0000, +0.0001)  μ_L=(-0.0615, -0.0014, +0.0028)  μ=(-3.3249, -0.0014, +0.0029)
  shell 3 (Co): Tr N=6.6049  μ_S=(-3.3279, -0.0003, +0.0000)  μ_L=(-0.0736, -0.0036, +0.0083)  μ=(-3.4014, -0.0039, +0.0083)
  shell 4 (Co): Tr N=6.6032  μ_S=(-3.3289, +0.0003, +0.0001)  μ_L=(-0.0702, +0.0031, +0.0048)  μ=(-3.3991, +0.0034, +0.0050)
  (the other shells' lines are left out)

Our DFT code, high-frequency dielectric tensor by linear response in HSE06, polymorph S2, and the hybrid's share of exact exchange
  2.573   -0.010   -0.039
 -0.010    2.569    0.015
 -0.039    0.015    2.513
3 / trace = 3 / 7.655 = 0.392

On the structure relaxed in r2SCAN+EpsX+D4, polymorph S2 (52 atoms, P1, 13.114 Å³ an atom). The gaps are between the points of a coarse k-mesh, and so are upper limits
method and order                E (eV)        gap (eV)  net moment (μB)  moments (μB)
r2SCAN+EpsX+D4, lowest order    -89491.39999  7.469     0.0              F |m| 0.00 to 0.28 Co |m| 3.13 to 3.32
r2SCAN+EpsX+D4, parallel spins  -89490.83422  7.075     40.0             F |m| 0.00 to 0.28 Co |m| 3.14 to 3.35
HSE06+D4, lowest order          -89400.40048  3.627     0.0              F |m| 0.00 to 0.32 Co |m| 2.98 to 3.17

The lowest order's own cell after that relaxation, and its moments over 0.3 μB, polymorph S2
a =   5.2811   0.0016   0.0161  (Å; length 5.281)
b =   0.0052   9.5987  -0.0406  (Å; length 9.599)
c =   1.5100   2.3849  13.4474  (Å; length 13.740)
element  fractional position   moment (μB)
Co       0.4240 0.4340 0.3523  +3.30
Co       0.0694 0.7484 0.0941  +3.32
Co       0.1634 0.1278 0.5494  -3.13
Co       0.9178 0.6773 0.3600  -3.32
Co       0.5689 0.9990 0.0933  -3.31
Co       0.4173 0.9322 0.3574  +3.32
Co       0.0650 0.2480 0.0901  +3.31
Co       0.6613 0.3892 0.5544  +3.13
Co       0.9220 0.1791 0.3497  -3.30
Co       0.5652 0.4988 0.0920  -3.31

Starting structure, polymorph S3, as r²SCAN+rVV10 relaxed it
atoms  volume (Å³ an atom)
52     13.113

Our DFT code, linear response in r²SCAN+U, polymorph S3, in a first state, with U in = Co 4.0 eV, cell repeated 1×1×1
Crystal: 52 atoms, lattice volume = 681.853 Å³
Co (atom 42 and its equivalents): n₀ = 6.6178, χ₀ = -0.1650 eV⁻¹, χ = -0.0937 eV⁻¹, U = 4.614 eV
Co (atom 43 and its equivalents): n₀ = 6.6168, χ₀ = -0.1646 eV⁻¹, χ = -0.0932 eV⁻¹, U = 4.661 eV
Co (atom 44 and its equivalents): n₀ = 6.6942, χ₀ = -0.1852 eV⁻¹, χ = -0.0941 eV⁻¹, U = 5.223 eV
Co (atom 45 and its equivalents): n₀ = 6.6410, χ₀ = -0.1661 eV⁻¹, χ = -0.0936 eV⁻¹, U = 4.661 eV
Co (atom 46 and its equivalents): n₀ = 6.6169, χ₀ = -0.1642 eV⁻¹, χ = -0.0930 eV⁻¹, U = 4.661 eV
Co (atom 47 and its equivalents): n₀ = 6.6415, χ₀ = -0.1668 eV⁻¹, χ = -0.0938 eV⁻¹, U = 4.668 eV
Co (atom 48 and its equivalents): n₀ = 6.6139, χ₀ = -0.1613 eV⁻¹, χ = -0.0923 eV⁻¹, U = 4.634 eV
Co (atom 49 and its equivalents): n₀ = 6.6940, χ₀ = -0.1858 eV⁻¹, χ = -0.0943 eV⁻¹, U = 5.220 eV
(the other sites' lines are left out, though they count in each element's mean)

Our DFT code, linear response in r²SCAN+U, polymorph S3, in the lowest state of the search below, with U in = Co 4.76 eV, cell repeated 1×1×1
Crystal: 52 atoms, lattice volume = 681.853 Å³
Co (atom 42 and its equivalents): n₀ = 6.5948, χ₀ = -0.1555 eV⁻¹, χ = -0.0911 eV⁻¹, U = 4.547 eV
Co (atom 43 and its equivalents): n₀ = 6.5946, χ₀ = -0.1554 eV⁻¹, χ = -0.0906 eV⁻¹, U = 4.601 eV
Co (atom 44 and its equivalents): n₀ = 6.6726, χ₀ = -0.1769 eV⁻¹, χ = -0.0921 eV⁻¹, U = 5.205 eV
Co (atom 45 and its equivalents): n₀ = 6.6195, χ₀ = -0.1572 eV⁻¹, χ = -0.0912 eV⁻¹, U = 4.607 eV
Co (atom 46 and its equivalents): n₀ = 6.5948, χ₀ = -0.1550 eV⁻¹, χ = -0.0905 eV⁻¹, U = 4.602 eV
Co (atom 47 and its equivalents): n₀ = 6.6199, χ₀ = -0.1578 eV⁻¹, χ = -0.0913 eV⁻¹, U = 4.614 eV
Co (atom 48 and its equivalents): n₀ = 6.5921, χ₀ = -0.1524 eV⁻¹, χ = -0.0898 eV⁻¹, U = 4.576 eV
Co (atom 49 and its equivalents): n₀ = 6.6723, χ₀ = -0.1775 eV⁻¹, χ = -0.0923 eV⁻¹, U = 5.203 eV
(the other sites' lines are left out, though they count in each element's mean)

U by element, polymorph S3. The U used comes from the state before the last search, as the mean over that element's sites, and the last column is how far it moves when recalculated in that search's lowest state
element  U used (eV)  from             change (eV)
Co       4.76         linear response  -0.05

Occupation-matrix control in r²SCAN+U, polymorph S3, Co with 6 electrons: 9 of 9 starts converged (the shell has 5 high-spin fillings), and the lowest 9 are listed
start                         above lowest (eV an ion)  gap (eV)  moments (μB)
↑ z2 xz yz x2-y2 xy, ↓ yz     0.0000                    1.85      F |m| 0.00 to 0.30 Co |m| 3.02 to 3.22
↑ z2 xz yz x2-y2 xy, ↓ xy     0.0000                    1.85      F |m| 0.00 to 0.30 Co |m| 3.02 to 3.22
↑ z2 xz yz x2-y2 xy, ↓ xz     0.0000                    1.85      F |m| 0.00 to 0.30 Co |m| 3.02 to 3.22
↑ z2 xz yz x2-y2 xy, ↓ x2-y2  0.0000                    1.85      F |m| 0.00 to 0.30 Co |m| 3.02 to 3.22
↑ z2 xz yz x2-y2 xy, ↓ z2     0.2569                    0.85      F |m| 0.00 to 0.30 Co |m| 0.04 to 3.20
↑ yz x2-y2 xy, ↓ yz x2-y2 xy  0.6488                    0.79      F |m| 0.00 to 0.15 Co |m| 0.00 to 1.91
↑ xz yz x2-y2 xy, ↓ xz yz     0.6854                    0.25      F |m| 0.00 to 0.17 Co |m| 1.86 to 1.97
↑ xz yz x2-y2 xy, ↓ yz xy     0.6861                    0.25      F |m| 0.00 to 0.16 Co |m| 1.86 to 1.97
↑ xz yz xy, ↓ xz yz xy        1.0451                    1.58      Co |m| 0.00 to 0.00

Our DFT code, U-ramping in r²SCAN+U, polymorph S3 (some columns)
ramp step   1: up U = 0.0000 eV  F+E_penalty+E_count = -89541.79300217 eV  (n_scf = 81, accepted)
ramp step   2: up U = 0.2500 eV  F+E_penalty+E_count = -89540.91367061 eV  (n_scf = 52, accepted)
ramp step   3: up U = 0.5000 eV  F+E_penalty+E_count = -89540.05428836 eV  (n_scf = 56, accepted)
ramp step   4: up U = 1.0000 eV  F+E_penalty+E_count = -89538.38630279 eV  (n_scf = 50, accepted)
ramp step   5: up U = 1.5000 eV  F+E_penalty+E_count = -89536.76491116 eV  (n_scf = 46, accepted)
ramp step   6: up U = 2.2500 eV  F+E_penalty+E_count = -89534.39966116 eV  (n_scf = 52, accepted)
ramp step   7: up U = 3.0000 eV  F+E_penalty+E_count = -89532.10762090 eV  (n_scf = 53, accepted)
ramp step   8: up U = 3.7500 eV  F+E_penalty+E_count = -89529.88486594 eV  (n_scf = 55, accepted)
ramp step   9: up U = 4.5000 eV  F+E_penalty+E_count = -89527.72943199 eV  (n_scf = 58, accepted)
ramp step  10: up U = 4.7600 eV  F+E_penalty+E_count = -89526.99772408 eV  (n_scf = 50, accepted)

The routes to the ground state at that U, polymorph S3. Each is named for its start, which the run is free to leave. The fillings tried have the nominal charge's count of electrons, or one within an electron of it. Where none of them beat the state that the search began with, an element's lowest filling is that state's
route                          E (eV)        gap (eV)  moments (μB)
lowest of all                  -89528.92059  2.687     F |m| 0.00 to 0.30 Co |m| 3.00 to 3.18
each element's lowest filling  -89528.1936   1.849     F |m| 0.00 to 0.30 Co |m| 3.02 to 3.22
Our code's search              -89528.92059  2.687     F |m| 0.00 to 0.30 Co |m| 3.00 to 3.18
U-ramping                      -89526.99772  1.172     F |m| 0.00 to 0.30 Co |m| 1.92 to 3.21

Unlike fillings after relaxation of the cell and atoms in r²SCAN+U+D4, polymorph S3. The spin orders are calculated on filling 1
state      atoms  volume (Å³ an atom)  space group  E (eV)        gap (eV)  moments (μB)
filling 1  52     13.269               P1           -89530.6032   2.057     F |m| 0.00 to 0.31 Co |m| 3.03 to 3.21
filling 2  52     12.45                P1           -89525.35341  0.785     F |m| 0.00 to 0.17 Co |m| 0.00 to 1.92
filling 3  52     13.049               P1           -89528.28314  1.501     F |m| 0.00 to 0.30 Co |m| 0.04 to 3.22

The same in HSE06+D4, polymorph S3
state      E (eV)        gap (eV)  moments (μB)
filling 1  -89399.70219  2.688     F |m| 0.00 to 0.33 Co |m| 3.03 to 3.21
filling 3  -89397.11782  2.924     F |m| 0.00 to 0.32 Co |m| 0.02 to 3.22
filling 2  -89393.60635  2.088     Co |m| 0.00 to 1.77

The primitive cell to which the supercells and wavevectors below refer, and its spins, polymorph S3
a =   5.3311   0.0007  -0.2703  (Å; length 5.338)
b =   0.0005   9.6073   0.0295  (Å; length 9.607)
c =  -0.7619  -2.4404  13.5025  (Å; length 13.742)
element  fractional position   moment (μB)
Co       0.2231 0.6325 0.3608  +3.21
Co       0.5669 0.3153 0.0887  +3.21
Co       0.4816 0.4341 0.5518  +3.03
Co       0.7208 0.3854 0.3500  +3.18
Co       0.0659 0.0636 0.0870  +3.21
Co       0.2216 0.1246 0.3491  +3.18
Co       0.5753 0.8176 0.0950  +3.20
Co       0.9796 0.1769 0.5498  +3.03
Co       0.7230 0.8826 0.3603  +3.21
Co       0.0757 0.5653 0.0951  +3.20

Collinear spin orders in r²SCAN+U, polymorph S3: the lowest 14 of 32, each against parallel spins in its own supercell (rows of the matrix on the primitive cell)
supercell    spins                 above parallel (meV a primitive cell)  gap (eV)
100/010/001  uuddduuudd            -734.969                               2.92
100/010/001  uuudduuddd            -677.129                               2.90
100/010/001  uddduududu            -610.553                               2.90
100/010/001  udduuddudu            -589.207                               2.90
100/010/001  ududuudddu            -551.045                               2.87
100/010/001  uddduuuudd            -548.614                               2.71
100/010/001  udduuduudd            -529.108                               2.69
100/010/001  uuuudduddd            -509.163                               2.87
100/010/001  uduuuddddu            -493.272                               2.88
100/010/001  uddduddddu            -457.191                               2.77
100/010/001  uuddudddud            -443.804                               2.57
100/010/001  uduuududdd            -434.314                               2.69
101/010/002  uduudddduddudduuuudu  -428.599                               2.67
101/010/002  ddudududduuududuuuud  -425.037                               2.56

The order that is called the lowest from here on, polymorph S3
uuddduuudd in 100/010/001

Heisenberg fit, E = −Σ J s·s′ over pairs of unit spins within 8.25 Å, polymorph S3: 32 orders, rms energy 426.078 meV, rms miss of an order that is left out 19.249 meV
pair   distance (Å)  pairs a cell  J (meV)         error (meV)
Co–Co  3.13–3.14     2             -8.414          1.650
Co–Co  3.54–3.66     24            -14.546         0.261
Co–Co  3.82–3.85     2             -3.495          1.554
Co–Co  4.63–4.82     11            -0.314          0.592
Co–Co  4.85–4.92     7             0.127           0.753
Co–Co  5.16–5.34     16            0.223           0.340
Co–Co  5.37–5.49     4             -1.751          0.819
Co–Co  5.60–5.70     6             -0.688          0.551
Co–Co  5.88–6.07     10            -0.263          0.375
Co–Co  6.09–6.09     2             not determined
Co–Co  6.33–6.33     2             not determined
Co–Co  6.59–6.78     10            not determined
Co–Co  6.84–6.89     2             not determined
Co–Co  7.14–7.33     18            not determined
Co–Co  7.40–7.60     9             not determined
Co–Co  7.61–7.79     37            not determined
Co–Co  7.84–7.90     6             not determined
Co–Co  8.21–8.21     2             not determined

Our DFT code, HSE06, polymorph S3, the lowest order, run in supercell 100/010/001
Crystal: 52 atoms, lattice volume = 689.967 Å³
Magnetization: 0.0000 μB (238.0000 up, 238.0000 down)
Absolute magnetization: 37.6781 μB (∫|ρ↑−ρ↓|, with the PAW one-centre terms)
E sigma→0 (E₀):  -89395.908530 eV

Our DFT code, HSE06, polymorph S3, a rival (uuudduuddd in 100/010/001), run in supercell 100/010/001
Crystal: 52 atoms, lattice volume = 689.967 Å³
Magnetization: 0.0000 μB (238.0000 up, 238.0000 down)
Absolute magnetization: 37.6867 μB (∫|ρ↑−ρ↓|, with the PAW one-centre terms)
E sigma→0 (E₀):  -89395.849978 eV

That rival above the lowest order, polymorph S3. It is the closest among the orders that fit one supercell with the lowest, kept their moments before the hybrid and differ from it in the fitted pairs' alignments. The hybrid's difference is rounded to a hundredth of a meV
functional  meV a primitive cell
r²SCAN+U    57.840
HSE06       58.550

Classical Monte Carlo on the fitted couplings, without anisotropy, polymorph S3. Those that aren't determined keep the damped fit's own values. The order parameter m is the root of the spins' share in their strongest wavevector, and the other columns are the largest cell's. χ is from the net moment's mean square with nothing subtracted, so in a cell with a net moment it grows with the cell
T (K)  m, 480 spins  m, 1280 spins  m, 2880 spins  C (k_B a spin)  χ (μB/T a spin)  net moment / saturation  wavevector
30.3   0.843         0.709          0.706          1.07            0.00295          0.003                    0 0 0
40.2   0.780         0.701          0.632          1.21            0.00292          0.004                    0 0 0.25
50     0.747         0.688          0.632          1.00            0.00309          0.005                    0 0 0.25
66     0.720         0.749          0.601          1.09            0.003            0.005                    0 0 0.25
81.6   0.707         0.585          0.579          1.10            0.00297          0.006                    0 0 0
108    0.644         0.538          0.626          1.27            0.00326          0.007                    0 0 0.25
144    0.536         0.455          0.429          1.49            0.00366          0.008                    0 0 0.25
178    0.402         0.330          0.260          1.56            0.00359          0.009                    0 0 0.25
236    0.266         0.179          0.127          0.62            0.00393          0.011                    0 0 0.25
300    0.248         0.162          0.112          0.36            0.00327          0.011                    0.083 0.833 0
387    0.244         0.155          0.107          0.18            0.00292          0.012                    0 0.167 0.25

Peaks in that Monte Carlo, polymorph S3
spins  peak of m's variance (K)  maximum of smoothed C (K)  its height (k_B a spin)
480    22.75                     178                        1.64
1280   81.07                     178                        1.61
2880   95.26                     166                        1.56
peak of m's variance for 8 sets of couplings drawn from the fit's errors, each cooled through half as many temperatures, 480 spins (K): 39.83, 38.08, 70.71, 62.45, 22.09, 11.25, 57.98, 66.06
their standard deviation (K): 21.74
m at the lowest temperature (2 K), from the smallest cell to the largest: 0.925, 0.849, 0.936
the largest cell's strongest wavevector at the 43 temperatures below the peak: 0 0 0 at 23; 0 0 0.25 at 18; 0 0 0.5 at 2
its highest m there: 0.936
changes of that wavevector where m > 0.7: 9.77–10.0 K, [0.0, 0.0, 0.0] to [0.0, 0.0, 0.25]; 10.0–10.49 K, [0.0, 0.0, 0.25] to [0.0, 0.0, 0.0]; 17.21–20.0 K, [0.0, 0.0, 0.0] to [0.0, 0.0, 0.25]; 26.32–28.25 K, [0.0, 0.0, 0.25] to [0.0, 0.0, 0.0]; 37.49–43.18 K, [0.0, 0.0, 0.0] to [0.0, 0.0, 0.25]
